# A search for the first reaction for S2: SbWS4F

Its self-consistent runs, the preliminary ones and those for corrections included. Energies and band edges depend on the cutoff and k-points, and different programs and functionals share no zero
| Program | Functional | Cutoff (eV) | Cell | Å³/atom | k-points | Energy (eV) | Pressure (GPa) | Largest force (eV/Å) |
| --- | --- | --- | --- | --- | --- | --- | --- | --- |
| VASP | r2scan+rvv10 (spin) | 500 | Sb2F6 | 16.070 | 14 | −87.51771 |  | 0.1620 |
| VASP | r2scan+rvv10 | 600 | Sb2F6 | 15.511 | 12 | −87.50099 | 0.106 | 0.0139 |
| VASP | r2scan+rvv10 | 600 | Sb2F6 | 15.511 | 40 | −87.50166 | 0.017 | 0.0180 |
| VASP | r2scan+rvv10 (spin) | 500 | Sb8S12 | 25.811 | 8 | −302.90917 |  | 0.1099 |
| VASP | r2scan+rvv10 | 600 | Sb8S12 | 24.864 | 4 | −302.88709 | 0.018 | 0.0070 |
| VASP | r2scan+rvv10 | 600 | Sb8S12 | 24.864 | 15 | −302.95015 | 0.030 | 0.0532 |
| VASP | r2scan+rvv10 (spin) | 500 | W2S4 | 19.171 | 14 | −143.04155 |  | 0.0315 |
| VASP | r2scan+rvv10 | 600 | W2S4 | 18.110 | 10 | −143.10322 | 0.025 | 0.0097 |
| VASP | r2scan+rvv10 | 600 | W2S4 | 18.110 | 28 | −143.10229 | 0.127 | 0.0099 |
| VASP | r2scan+rvv10 (spin) | 500 | Au2S2 | 21.558 | 20 | −114.87261 |  | 0.0200 |
| VASP | r2scan+rvv10 | 600 | Au2S2 | 21.777 | 13 | −114.86452 | 0.004 | 0.0130 |
| VASP | r2scan+rvv10 | 600 | Au2S2 | 21.683 | 20 | −114.88303 | 0.020 | 0.0105 |
| VASP | r2scan+rvv10 | 600 | Au2S2 | 21.683 | 69 | −114.88907 | 0.017 | 0.0169 |
| VASP | r2scan+rvv10 (spin) | 500 | Sb4S8 | 25.787 | 9 | −166.90517 |  | 0.1315 |
| VASP | r2scan+rvv10 | 600 | Sb4S8 | 23.854 | 7 | −167.01836 | −0.020 | 0.0215 |
| VASP | r2scan+rvv10 | 600 | Sb4S8 | 24.094 | 7 | −167.02868 | 0.018 | 0.0099 |
| VASP | r2scan+rvv10 | 600 | Sb4S8 | 24.094 | 25 | −167.04871 | 0.034 | 0.0494 |
| VASP | r2scan+rvv10 (spin) | 500 | W1S2 | 19.002 | 14 | −71.52361 |  | 0.0375 |
| VASP | r2scan+rvv10 | 600 | W1S2 | 18.151 | 10 | −71.54559 | −0.013 | 0.0080 |
| VASP | r2scan+rvv10 | 600 | W1S2 | 18.151 | 49 | −71.54742 | 0.073 | 0.0129 |
